# A search for the first reaction for S12: Ba4Ti3Si3

Its self-consistent runs, the preliminary ones and those for corrections included. Energies and band edges depend on the cutoff and k-points, and different programs and functionals share no zero
| Program | Functional | Cutoff (eV) | Cell | Å³/atom | k-points | Energy (eV) | Pressure (GPa) | Largest force (eV/Å) |
| --- | --- | --- | --- | --- | --- | --- | --- | --- |
| VASP | r2scan+rvv10 (spin) | 500 | Ba8Si4 | 38.912 | 6 | −259.13269 |  | 0.0462 |
| VASP | r2scan+rvv10 | 600 | Ba8Si4 | 37.783 | 6 | −259.18493 | 0.032 | 0.0143 |
| VASP | r2scan+rvv10 | 600 | Ba8Si4 | 37.783 | 16 | −259.22692 | 0.014 | 0.0170 |
| VASP | r2scan+rvv10 (spin) | 500 | Ti10Si6 | 15.362 | 9 | −214.09353 |  | 0.0732 |
| VASP | r2scan+rvv10 (spin) | 600 | Ti10Si6 | 15.239 | 9 | −214.31697 | 0.028 | 0.0007 |
| VASP | r2scan+rvv10 (spin) | 600 | Ti10Si6 | 15.239 | 9 | −214.31675 | −0.006 | 0.0008 |
| VASP | r2scan+rvv10 (spin) | 500 | Ti10Si6 | 15.239 | 20 | −214.13847 |  | 0.0245 |
| VASP | r2scan+rvv10 | 500 | Ti10Si6 | 15.239 | 20 | −214.13689 |  | 0.0221 |
| VASP | r2scan+rvv10 | 600 | Ti10Si6 | 15.239 | 30 | −214.30280 | 0.063 | 0.0142 |
| VASP | r2scan+rvv10 (spin) | 500 | Si4Ta2Ti4 | 15.131 | 11 | −203.74612 |  | 0.2248 |
| VASP | r2scan+rvv10 | 600 | Si4Ta2Ti4 | 15.090 | 15 | −203.91190 | 0.020 | 0.0183 |
| VASP | r2scan+rvv10 (spin) | 500 | Si4Ta2Ti4 | 15.090 | 27 | −203.81762 |  | 0.0457 |
| VASP | r2scan+rvv10 | 500 | Si4Ta2Ti4 | 15.090 | 27 | −203.81761 |  | 0.0458 |
| VASP | r2scan+rvv10 | 600 | Si4Ta2Ti4 | 15.090 | 42 | −203.89136 | 0.150 | 0.0262 |
| VASP | r2scan+rvv10 (spin) | 500 | Ta3Ti3Si4 | 15.287 | 12 | −239.44548 |  | 0.3883 |
| VASP | r2scan+rvv10 | 600 | Ta3Ti3Si4 | 15.218 | 19 | −239.49797 | 0.037 | 0.0357 |
| VASP | r2scan+rvv10 (spin) | 500 | Ta3Ti3Si4 | 15.218 | 39 | −239.44729 |  | 0.0345 |
| VASP | r2scan+rvv10 | 500 | Ta3Ti3Si4 | 15.218 | 39 | −239.44728 |  | 0.0341 |
| VASP | r2scan+rvv10 | 600 | Ta3Ti3Si4 | 15.218 | 60 | −239.48767 | 0.068 | 0.0422 |
